# A pull to the peak of the stress for S1: In2Ni3Si3

Its self-consistent runs, the preliminary ones and those for corrections included. Energies and band edges depend on the program, functional, cutoff and k-points
| Program | Functional | Cutoff (eV) | Cell | Å³/atom | k-points | Energy (eV) | Pressure (GPa) | Largest force (eV/Å) |
| --- | --- | --- | --- | --- | --- | --- | --- | --- |
| Our DFT code | r2scan+rvv10 | 500 | Ni12In8Si12 | 15.065 | 42 | −122684.21969 | 0.011 | 0.0029 |
| Our DFT code | r2scan+rvv10 | 500 | Ni12In8Si12 | 15.065 | 98 | −122684.21671 | 0.012 | 0.0278 |
| Our DFT code | r2scan+rvv10 | 500 | Ni12In8Si12 | 15.131 | 74 | −122684.19631 | −0.512 | 0.0010 |
| Our DFT code | r2scan+rvv10 | 500 | Ni12In8Si12 | 15.283 | 74 | −122684.16030 | −1.713 | 0.0016 |
| Our DFT code | r2scan+rvv10 | 500 | Ni12In8Si12 | 15.283 | 74 | −122684.17976 | −1.399 | 0.0012 |
| Our DFT code | r2scan+rvv10 | 500 | Ni12In8Si12 | 15.130 | 74 | −122684.18812 | −0.732 | 0.0014 |
| Our DFT code | r2scan+rvv10 | 500 | Ni12In8Si12 | 15.130 | 74 | −122684.19230 | −0.472 | 0.0021 |
| Our DFT code | r2scan+rvv10 | 500 | Ni12In8Si12 | 15.130 | 74 | −122684.17589 | −0.470 | 0.0022 |
| Our DFT code | r2scan+rvv10 | 500 | Ni12In8Si12 | 15.141 | 74 | −122684.19980 | −0.552 | 0.0019 |
| Our DFT code | r2scan+rvv10 | 500 | Ni12In8Si12 | 15.128 | 74 | −122684.19311 | −0.538 | 0.0007 |
| Our DFT code | r2scan+rvv10 | 500 | Ni12In8Si12 | 15.141 | 74 | −122684.19726 | −0.569 | 0.0019 |
| Our DFT code | r2scan+rvv10 | 500 | Ni12In8Si12 | 15.133 | 74 | −122684.19755 | −0.537 | 0.0022 |
| Our DFT code | r2scan+rvv10 | 500 | Ni12In8Si12 | 15.134 | 74 | −122684.19833 | −0.540 | 0.0017 |
| Our DFT code | r2scan+rvv10 | 500 | Ni12In8Si12 | 15.139 | 74 | −122684.18232 | −0.507 | 0.0008 |
| Our DFT code | r2scan+rvv10 | 500 | Ni12In8Si12 | 15.142 | 74 | −122684.19891 | −0.569 | 0.0011 |
| Our DFT code | r2scan+rvv10 | 500 | Ni12In8Si12 | 15.144 | 74 | −122684.19939 | −0.579 | 0.0017 |
| Our DFT code | r2scan+rvv10 | 500 | Ni12In8Si12 | 15.153 | 74 | −122684.20021 | −0.603 | 0.0006 |
| Our DFT code | r2scan+rvv10 | 500 | Ni12In8Si12 | 15.148 | 74 | −122684.20007 | −0.591 | 0.0014 |
| Our DFT code | r2scan+rvv10 | 500 | Ni12In8Si12 | 15.379 | 74 | −122683.75130 | −2.070 | 0.0011 |
| Our DFT code | r2scan+rvv10 | 500 | Ni12In8Si12 | 15.349 | 74 | −122683.82044 | −2.193 | 0.0003 |
| Our DFT code | r2scan+rvv10 | 500 | Ni12In8Si12 | 15.320 | 74 | −122683.83756 | −2.065 | 0.0005 |
| Our DFT code | r2scan+rvv10 | 500 | Ni12In8Si12 | 15.308 | 74 | −122683.84422 | −2.030 | 0.0015 |
| Our DFT code | r2scan+rvv10 | 500 | Ni12In8Si12 | 15.317 | 74 | −122683.84765 | −2.099 | 0.0006 |
| Our DFT code | r2scan+rvv10 | 500 | Ni12In8Si12 | 15.322 | 74 | −122683.84726 | −2.111 | 0.0012 |
| Our DFT code | r2scan+rvv10 | 500 | Ni12In8Si12 | 15.516 | 74 | −122682.81440 | −3.068 | 0.0045 |
| Our DFT code | r2scan+rvv10 | 500 | Ni12In8Si12 | 15.593 | 74 | −122682.86261 | −3.318 | 0.0052 |
| Our DFT code | r2scan+rvv10 | 500 | Ni12In8Si12 | 15.589 | 74 | −122682.86265 | −3.346 | 0.0054 |
| Our DFT code | r2scan+rvv10 | 500 | Ni12In8Si12 | 15.835 | 74 | −122681.62507 | −3.787 | 0.0041 |
| Our DFT code | r2scan+rvv10 | 500 | Ni12In8Si12 | 15.823 | 74 | −122681.62647 | −3.775 | 0.0069 |
| Our DFT code | r2scan+rvv10 | 500 | Ni12In8Si12 | 16.035 | 74 | −122680.57326 | −3.116 | 0.0048 |
| Our DFT code | r2scan+rvv10 | 500 | Ni12In8Si12 | 16.003 | 74 | −122680.60452 | −2.581 | 0.0079 |
| Our DFT code | r2scan+rvv10 | 500 | Ni12In8Si12 | 16.002 | 74 | −122680.61064 | −2.423 | 0.0049 |
| Our DFT code | r2scan+rvv10 | 500 | Ni12In8Si12 | 15.709 | 74 | −122682.25693 | −3.629 | 0.0071 |
| Our DFT code | r2scan+rvv10 | 500 | Ni12In8Si12 | 15.931 | 74 | −122681.03364 | −3.397 | 0.0085 |
| Our DFT code | r2scan+rvv10 | 500 | Ni12In8Si12 | 15.906 | 74 | −122681.04004 | −3.049 | 0.0043 |
| Our DFT code | r2scan+rvv10 | 500 | Ni12In8Si12 | 15.907 | 74 | −122681.04321 | −2.870 | 0.0041 |
| Our DFT code | r2scan+rvv10 | 500 | Ni12In8Si12 | 15.878 | 74 | −122681.31693 | −3.713 | 0.0078 |
| Our DFT code | r2scan+rvv10 | 500 | Ni12In8Si12 | 15.854 | 74 | −122681.31770 | −3.547 | 0.0044 |
